# Local structure and the atoms' vibrations: Hg2Ge3Ru3Pb4F44, polymorph S97

The nominal charges in Hg2Ge3Ru3Pb4F44 are Hg +2, Ge +4, Ru +4, Pb +4 and F -1.

Local structure and the atoms' vibrations of polymorph S97: near contacts, from the learned potential's harmonic phonons
| Pair | Contacts in the primitive cell | Mean length (Å) | Static variance (Å²) | Thermal σ² at 20 K (Å²) | At 300 K | Range of lengths (Å) | Range of σ² at 300 K |
| --- | --- | --- | --- | --- | --- | --- | --- |
| Ge–F | 17 | 1.782 | 0.0043 | 0.0020 | 0.0026 | 1.678 to 1.910 | 0.0015 to 0.0050 |
| Ru–F | 18 | 1.881 | 0.0047 | 0.0018 | 0.0021 | 1.791 to 2.019 | 0.0015 to 0.0032 |
| Hg–F from 2.22 Å | 14 | 2.350 | 0.0081 | 0.0040 | 0.0151 | 2.220 to 2.577 | 0.0063 to 0.0580 |
| Hg–F from 2.94 Å | 2 | 2.958 | 0.0003 | 0.0089 | 0.0685 | 2.942 to 2.975 | 0.0666 to 0.0704 |
| Pb–F | 26 | 2.202 | 0.0466 | 0.0027 | 0.0069 | 1.931 to 2.580 | 0.0017 to 0.0238 |

The atoms' vibrations in S97, where β is the reduced partition function ratio for a nominal isotope one unit heavier than the element's mean mass
| Element | Kinetic energy at 300 K (meV) | Mean force constant (N/m) | 1000 ln β per mass unit at 300 K | At 600 K |
| --- | --- | --- | --- | --- |
| F | 48.21 | 158 | 18.25 | 4.93 |
| Ge | 48.58 | 639 | 5.15 | 1.41 |
| Ru | 48.03 | 842 | 3.51 | 0.96 |
| Hg | 39.58 | 130 | 0.15 | 0.04 |
| Pb | 41.00 | 394 | 0.41 | 0.11 |

Limits and warnings
The motion is harmonic, so the peaks are symmetric. These values have no error bar of their own.
For these phonons DFT's structure of S97 was relaxed afresh in the learned potential, which changed it by 3.2% in volume and up to 0.61 Å in an atom's place. The phonons are those of the result, which can differ from the search's structure too.
With the force constants interpolated between the supercell's own wave vectors, S97 has imaginary modes down to 0.19i THz, which are left out of any sum that meets them. At q = (0, 1/5, 0) in the conventional cell's reciprocal axes, interpolation gives 0.19i THz, and a supercell that holds that wave vector gives 0.30 THz. So that mode is an artefact of the interpolation.
The potential has no spins, so magnetic order, its heat capacity and its coupling to the lattice are left out.
In S97 53% of the rms force at 600 K isn't harmonic, so its values at that temperature and above are rough.
For Hg in S97 51% of the rms force isn't harmonic at 300 K, so that element's motion is rough from there.
No separate long-range electric term is added to the phonons, so the splitting of longitudinal from transverse optical modes is missing at Γ and rough near it.
Neutrons are strongly absorbed by natural Hg, and that absorption is left out.

Wall time and hardware
The phonons, the pair distributions and the neutron spectra together, in the learned potential, for S97 (56 atoms in the cell): 35 s on one H100 and 20 CPU cores, both shared with up to five other calculations.
